# Phonons of RbBr in DFT: Rb3Cu2SeBr3

Calculated with VASP (r²SCAN+rVV10) and phonopy.

## The displacements

| Run | Atom | Displacement (Å) | Energy above the undisplaced cell (meV) | Restoring force over displacement (eV/Å²) | Electronic steps |
| --- | --- | --- | --- | --- | --- |
| 1 | Br 1 | 0.0000 0.0063 −0.0190 | 0.35 | 1.757 | 9 |
| 2 | Rb 14 | 0.0000 0.0063 −0.0190 | 0.36 | 1.819 | 9 |
| 3 | Br 1 | −0.0000 −0.0063 0.0190 | 0.35 | 1.755 | 9 |
| 4 | Rb 14 | −0.0000 −0.0063 0.0190 | 0.36 | 1.818 | 9 |

## The run that the report quotes

```
DAV:   3    -0.427467988081E+03   -0.53617E-02   -0.82197E-03   368   0.235E-01    0.778E+00
DAV:   4    -0.427473768855E+03   -0.57808E-02   -0.16013E-02   312   0.447E-01    0.482E+00
DAV:   5    -0.427473356273E+03    0.41258E-03   -0.20208E-03   352   0.124E-01    0.459E-01
DAV:   6    -0.427473366949E+03   -0.10676E-04   -0.11157E-04   320   0.271E-02    0.281E-02
DAV:   7    -0.427473369677E+03   -0.27278E-05   -0.15775E-05   368   0.121E-02    0.105E-01
DAV:   8    -0.427473371420E+03   -0.17434E-05   -0.31852E-06   224   0.474E-03    0.216E-02
DAV:   9    -0.427473371072E+03    0.34745E-06   -0.11876E-06   200   0.392E-03
   1 F= -.42747337E+03 E0= -.42747337E+03  d E =-.175237E-21
```

```
  FREE ENERGIE OF THE ION-ELECTRON SYSTEM (eV)
  ---------------------------------------------------
  free  energy   TOTEN  =      -427.47337107 eV

  energy  without entropy=     -427.47337107  energy(sigma->0) =     -427.47337107
 POSITION                                       TOTAL-FORCE (eV/Angst)
 -----------------------------------------------------------------------------------
      3.42779      6.85558     -6.85558         0.000714      0.000493      0.000313
      3.42779     10.28337     -3.42779        -0.000038      0.000423     -0.011676
     10.28337      6.85558     -6.85558         0.000117      0.003646     -0.001300
      6.85558      6.85558     -3.42779        -0.000712      0.000903     -0.000020
      6.85558     10.28337      0.00000        -0.000132      0.000370     -0.001259
     10.28337      6.85558      0.00000         0.000113      0.000347      0.000365
      6.85558      3.42779     -6.85558         0.000547      0.000520     -0.001668
      3.42779      6.85558     -0.00000        -0.000268      0.004196     -0.001454
     10.28337      3.42779     -3.42779        -0.000184      0.000017     -0.011085
      6.85558     10.28337     -6.85558         0.000462     -0.000616      0.000936
      3.42779      3.42779     -3.42779        -0.000623     -0.000179      0.000528
     10.28337     10.28337     -3.42779        -0.000567     -0.000718      0.000658
      6.85558      3.42779     -0.00000         0.000362     -0.000658      0.000364
      0.00000      0.00632     -0.01897         0.000178     -0.011668      0.034448
     10.28337      6.85558     -3.42779         0.000036     -0.002085     -0.000373
     10.28337     10.28337     -0.00000        -0.002360     -0.000141     -0.001270
      3.42779      3.42779     -6.85558        -0.002107     -0.000023     -0.001246
      3.42779      6.85558     -3.42779        -0.000078     -0.001886     -0.000214
      6.85558      3.42779     -3.42779         0.002428     -0.000191     -0.001226
      6.85558      6.85558     -0.00000        -0.000990      0.000346      0.000433
     10.28337      3.42779     -0.00000        -0.000200      0.002579     -0.003061
     10.28337     10.28337     -6.85558         0.000732      0.000683      0.000581
      3.42779      3.42779     -0.00000         0.000691      0.000821      0.000595
      3.42779     10.28337     -6.85558         0.000157      0.002616     -0.002897
      6.85558      6.85558     -6.85558        -0.000612      0.000377      0.000419
      6.85558     10.28337     -3.42779         0.002333     -0.000172     -0.000892
 -----------------------------------------------------------------------------------
    total drift:                                0.000053     -0.000112      0.000050
```

## Frequencies at the wave vectors that the supercell holds, in THz

(0.385, 0.231, −0.077): 1.02 1.35 2.17 2.71 2.84 2.93

(−0.231, 0.462, −0.154): 1.36 1.98 2.16 2.61 2.64 2.96

Further known sources of error: the form of the fit or interpolation.
